# Excerpts of the magnetic runs: K8MnZn2Co2Cu2PtF24 (part 3 of 4)

These runs are our DFT code's, and start from VASP's structure. Unless another functional is named they are based on r²SCAN, with a Hubbard U where the polymorph has one.

The nominal charges in K8MnZn2Co2Cu2PtF24 are K +1, Mn +2, Zn +2, Co +2, Cu +2, Pt +2 and F -1.

The lowest order's own cell after that relaxation, and its moments over 0.3 μB, polymorph S366
a =   5.7031   0.0031  -0.0009  (Å; length 5.703)
b =   0.0009   9.9547   0.0215  (Å; length 9.955)
c =  -0.0047  -3.7710  18.8820  (Å; length 19.255)
element  fractional position   moment (μB)
Mn       0.1583 0.2220 0.4913  +4.27
Co       0.1694 0.0964 0.1161  +2.68
Co       0.6693 0.5990 0.1199  +2.69
Cu       0.6952 0.7153 0.4959  +0.87
Cu       0.6955 0.9806 0.2386  -0.86
Mn       0.6583 0.2220 0.9913  -4.27
Co       0.6694 0.0964 0.6161  -2.68
Co       0.1693 0.5990 0.6199  -2.69
Cu       0.1952 0.7153 0.9959  -0.87
Cu       0.1954 0.9806 0.7386  +0.86

Starting structure, polymorph S416, as r²SCAN+rVV10 relaxed it
atoms  volume (Å³ an atom)
40     13.635

Our DFT code, linear response in r²SCAN+U, polymorph S416, in a first state, with U in = Co 4.0 eV, Cu 4.0 eV, Mn 4.0 eV, Pt 4.0 eV, cell repeated 2×1×1
Crystal: 80 atoms, lattice volume = 1090.818 Å³
Mn (atom 32 and its equivalents): n₀ = 5.1883, χ₀ = -0.0394 eV⁻¹, χ = -0.0349 eV⁻¹, U = 3.221 eV
Co (atom 33 and its equivalents): n₀ = 7.1796, χ₀ = -0.0370 eV⁻¹, χ = -0.0324 eV⁻¹, U = 3.880 eV
Co (atom 34 and its equivalents): n₀ = 7.1865, χ₀ = -0.0375 eV⁻¹, χ = -0.0327 eV⁻¹, U = 3.901 eV
Cu (atom 35 and its equivalents): n₀ = 9.1380, χ₀ = -0.0510 eV⁻¹, χ = -0.0473 eV⁻¹, U = 1.553 eV
Pt (atom 39 and its equivalents): n₀ = 8.4430, χ₀ = -0.1164 eV⁻¹, χ = -0.0875 eV⁻¹, U = 2.823 eV

Our DFT code, linear response in r²SCAN+U, polymorph S416, in the lowest state of the search below, with U in = Co 3.89 eV, Cu 1.55 eV, Mn 3.22 eV, Pt 2.82 eV, cell repeated 2×1×1
Crystal: 80 atoms, lattice volume = 1090.818 Å³
Mn (atom 32 and its equivalents): n₀ = 5.1955, χ₀ = -0.0443 eV⁻¹, χ = -0.0383 eV⁻¹, U = 3.469 eV
Co (atom 33 and its equivalents): n₀ = 7.1704, χ₀ = -0.0356 eV⁻¹, χ = -0.0314 eV⁻¹, U = 3.791 eV
Co (atom 34 and its equivalents): n₀ = 7.1756, χ₀ = -0.0376 eV⁻¹, χ = -0.0327 eV⁻¹, U = 3.959 eV
Cu (atom 35 and its equivalents): n₀ = 9.1665, χ₀ = -0.0637 eV⁻¹, χ = -0.0567 eV⁻¹, U = 1.947 eV
Pt (atom 39 and its equivalents): n₀ = 8.4420, χ₀ = -0.1268 eV⁻¹, χ = -0.0936 eV⁻¹, U = 2.779 eV

U by element, polymorph S416. The U used comes from the state before the last search, as the mean over that element's sites, and the last column is how far it moves when recalculated in that search's lowest state
element  U used (eV)  from             change (eV)
Co       3.89         linear response  -0.01
Cu       1.55         linear response  0.4
Mn       3.22         linear response  0.25
Pt       2.82         linear response  -0.04

Occupation-matrix control in r²SCAN+U, polymorph S416, Mn with 5 electrons: 5 of 5 starts converged (the shell has 1 high-spin filling), and the lowest 5 are listed
start                        above lowest (eV an ion)  gap (eV)  moments (μB)
↑ z2 xz yz xy, ↓ xz          0.0000                    0.46      Mn +4.12 Co +2.64,+2.62 Cu +0.80,+0.80 Pt +0.03
↑ z2 xz yz x2-y2 xy, ↓ none  0.0001                    0.46      Mn +4.12 Co +2.64,+2.62 Cu +0.80,+0.80 Pt +0.03
↑ z2 xz yz xy, ↓ xy          0.0003                    0.46      Mn +4.12 Co +2.64,+2.62 Cu +0.80,+0.80 Pt +0.03
↑ xz yz xy, ↓ xz xy          3.3042                    0.20      Mn +0.92 Co +2.64,+2.62 Cu +0.76,+0.77 Pt +0.00
↑ xz yz xy, ↓ yz xy          3.3043                    0.20      Mn +0.92 Co +2.64,+2.62 Cu +0.77,+0.76 Pt +0.00

Occupation-matrix control in r²SCAN+U, polymorph S416, Co with 7 electrons: 12 of 12 starts converged (the shell has 10 high-spin fillings), and the lowest 10 are listed
start                            above lowest (eV an ion)  gap (eV)  moments (μB)
↑ z2 xz yz x2-y2 xy, ↓ xz yz     0.0000                    0.46      Mn +4.12 Co +2.64,+2.62 Cu +0.80,+0.80 Pt +0.03
↑ z2 xz yz x2-y2 xy, ↓ xz xy     0.0251                    0.46      Mn +4.12 Co +2.64,+2.62 Cu +0.80,+0.80 Pt +0.03
↑ z2 xz yz x2-y2 xy, ↓ yz xy     0.0251                    0.46      Mn +4.12 Co +2.64,+2.62 Cu +0.80,+0.80 Pt +0.03
↑ z2 xz yz x2-y2 xy, ↓ z2 xz     0.6510                    0.44      Mn +4.12 Co +2.64,+2.66 Cu +0.75,+0.78 Pt +0.03
↑ z2 xz yz x2-y2 xy, ↓ z2 yz     0.6510                    0.44      Mn +4.12 Co +2.64,+2.66 Cu +0.78,+0.75 Pt +0.03
↑ z2 xz yz x2-y2 xy, ↓ xz x2-y2  0.6511                    0.45      Mn +4.12 Co +2.64,+2.66 Cu +0.75,+0.78 Pt +0.03
↑ z2 xz yz x2-y2 xy, ↓ yz x2-y2  0.6511                    0.45      Mn +4.12 Co +2.64,+2.66 Cu +0.78,+0.75 Pt +0.03
↑ z2 xz yz x2-y2 xy, ↓ z2 xy     0.6563                    0.41      Mn +4.12 Co +2.65,+2.65 Cu +0.76,+0.76 Pt +0.03
↑ z2 xz yz xy, ↓ xz yz xy        1.2951                    0.46      Mn +4.12 Co +0.91,+0.91 Cu +0.79,+0.79 Pt +0.03
↑ xz yz x2-y2 xy, ↓ xz yz xy     1.3594                    0.45      Mn +4.12 Co +0.89,+0.89 Cu +0.80,+0.80 Pt +0.03

Occupation-matrix control in r²SCAN+U, polymorph S416, Cu with 9 electrons: 5 of 5 starts converged, and the lowest 5 end within 1 meV an ion of each other
above lowest (eV an ion)  gap (eV)  moments (μB)
0.0000                    0.46      Mn +4.12 Co +2.64,+2.62 Cu +0.80,+0.80 Pt +0.03

Occupation-matrix control in r²SCAN+U, polymorph S416, Pt with 8 electrons: 12 of 12 starts converged, and the lowest 12 end within 1 meV an ion of each other
above lowest (eV an ion)  gap (eV)  moments (μB)
0.0000                    0.46      Mn +4.12 Co +2.64,+2.62 Cu +0.80,+0.80 Pt +0.03

U-ramping in r²SCAN+U, polymorph S416
share of U  E (eV)        gap (eV)
0           -78423.71871  0.028
0.1         -78423.39578  0.032
0.2         -78423.0868   0.038
0.4         -78422.50455  0.058
0.6         -78421.96361  0.096
0.8         -78421.45813  0.219
1           -78420.97289  0.474

The routes to the ground state at that U, polymorph S416. Each is named for its start, which the run is free to leave. The fillings tried have the nominal charge's count of electrons, or one within an electron of it. Where none of them beat the state that the search began with, an element's lowest filling is that state's
route                          E (eV)        gap (eV)  moments (μB)
lowest of all                  -78421.20415  1.031     Mn +4.07 Co -2.63,+2.60 Cu -0.74,-0.74 Pt +0.02
each element's lowest filling  -78420.69573  0.462     Mn +4.12 Co +2.64,+2.62 Cu +0.80,+0.80 Pt +0.03
Our code's search              -78421.20415  1.031     Mn +4.07 Co -2.63,+2.60 Cu -0.74,-0.74 Pt +0.02
U-ramping                      -78420.97289  0.474     Mn +4.12 Co +2.64,+2.62 Cu +0.80,+0.80 Pt +0.03

Unlike fillings after relaxation of the cell and atoms in r²SCAN+U+D4, polymorph S416. The spin orders are calculated on filling 1
state      atoms  volume (Å³ an atom)  space group  E (eV)        gap (eV)  moments (μB)
filling 1  40     13.901               P2           -78423.19167  1.558     Mn +4.23 Co +2.65,+2.64 Cu +0.79,+0.79 Pt +0.02
filling 2  40     13.891               P1           -78422.9434   1.545     Mn +4.22 Co +2.64,+2.62 Cu +0.79,+0.80 Pt +0.02
filling 3  40     13.822               P1           -78421.43835  1.528     Mn +4.22 Co +0.89,+0.88 Cu +0.79,+0.79 Pt +0.02

The same in HSE06+D4, polymorph S416
state      E (eV)        gap (eV)  moments (μB)
filling 1  -78297.78595  3.075     Mn +4.22 Co +2.64,+2.64 Cu +0.83,+0.83 Pt +0.02
filling 2  -78297.74874  3.074     Mn +4.22 Co +2.64,+2.62 Cu +0.83,+0.83 Pt +0.02
filling 3  -78295.82458  3.027     Mn +4.22 Co +0.89,+0.88 Cu +0.83,+0.83 Pt +0.02

The primitive cell to which the supercells and wavevectors below refer, and its spins, polymorph S416
a =   0.0004  -5.7966   0.0006  (Å; length 5.797)
b =  -8.0406   0.0005   0.0056  (Å; length 8.041)
c =   0.0618   0.0013 -11.9299  (Å; length 11.930)
element  fractional position   moment (μB)
Mn       0.0408 0.9997 0.5001  +4.22
Co       0.9520 0.4998 0.0001  +2.65
Co       0.9466 0.9997 0.0001  +2.65
Cu       0.4693 0.9984 0.2438  +0.79
Cu       0.4690 0.0011 0.7563  +0.79

Collinear spin orders in r²SCAN+U, polymorph S416: the lowest 14 of 32, each against parallel spins in its own supercell (rows of the matrix on the primitive cell)
supercell    spins       above parallel (meV a primitive cell)  gap (eV)
200/010/001  ududdduduu  -150.870                               1.99
100/010/001  ududd       -145.540                               1.67
200/010/001  uuuddddduu  -128.419                               1.99
100/010/001  uuudd       -126.436                               1.67
101/011/002  uuudddduuu  -115.295                               1.95
101/011/002  ududdduuuu  -115.223                               1.95
100/011/002  uuudddduuu  -114.447                               1.68
100/011/002  ududdduuuu  -114.247                               1.68
200/010/001  uuduuududd  -113.421                               1.60
100/010/001  uuddd       -104.625                               1.72
101/011/002  uuuududddu  -103.977                               1.67
200/010/001  uuddddduuu  -101.288                               1.95
200/010/001  uududdduud  -91.274                                1.85
100/010/001  uudud       -90.424                                1.70

The order that is called the lowest from here on, polymorph S416
ududdduduu in 200/010/001

Heisenberg fit, E = −Σ J s·s′ over pairs of unit spins within 7.0 Å, polymorph S416: 32 orders, rms energy 89.030 meV, rms miss of an order that is left out 0.890 meV
pair   distance (Å)  pairs a cell  J (meV)  error (meV)
Co–Co  4.02–4.02     2             -6.071   0.056
Co–Co  5.80–5.80     2             0.157    0.076
Co–Cu  4.01–4.01     2             -12.349  0.061
Co–Cu  4.20–4.20     2             0.555    0.060
Co–Cu  5.68–5.68     2             -0.442   0.059
Co–Cu  5.72–5.72     2             -0.408   0.059
Co–Cu  5.78–5.78     2             -0.240   0.058
Co–Cu  5.82–5.82     2             -0.224   0.058
Co–Mn  5.99–5.99     2             -0.128   0.055
Cu–Cu  5.80–5.82     3             -0.235   0.066
Cu–Cu  6.11–6.11     1             -0.881   0.139
Cu–Mn  3.94–3.94     2             -18.697  0.057
Cu–Mn  4.51–4.51     2             0.027    0.057
Mn–Mn  5.80–5.80     1             -0.314   0.149

Our DFT code, HSE06, polymorph S416, the lowest order, run in supercell 200/010/001
Crystal: 80 atoms, lattice volume = 1112.067 Å³
Magnetization: 0.0000 μB (369.0000 up, 369.0000 down)
Absolute magnetization: 25.8843 μB (∫|ρ↑−ρ↓|, with the PAW one-centre terms)
E sigma→0 (E₀):  -156587.547082 eV

Our DFT code, HSE06, polymorph S416, a rival (ududd in 100/010/001), run in supercell 200/010/001
Crystal: 80 atoms, lattice volume = 1112.067 Å³
Magnetization: 6.0000 μB (372.0000 up, 366.0000 down)
Absolute magnetization: 25.9526 μB (∫|ρ↑−ρ↓|, with the PAW one-centre terms)
E sigma→0 (E₀):  -156587.533732 eV


Classical Monte Carlo on the fitted couplings, without anisotropy, polymorph S416. The order parameter m is the root of the spins' share in their strongest wavevector, and the other columns are the largest cell's. χ is from the net moment's mean square with nothing subtracted, so in a cell with a net moment it grows with the cell
T (K)  m, 240 spins  m, 960 spins  m, 3600 spins  C (k_B a spin)  χ (μB/T a spin)  net moment / saturation  wavevector
13.2   0.864         0.870         0.869          0.95            0.0166           0.007                    0.5 0 0
17.5   0.818         0.826         0.817          1.02            0.0144           0.007                    0.5 0 0
21.6   0.771         0.777         0.768          1.15            0.0153           0.008                    0.5 0 0
28.7   0.654         0.686         0.671          1.33            0.0161           0.010                    0.5 0 0
38     0.465         0.506         0.478          1.22            0.0189           0.012                    0.5 0 0
50     0.349         0.225         0.136          1.02            0.0218           0.015                    0.417 0 0
62.4   0.312         0.176         0.101          0.91            0.017            0.015                    0.417 0 0
77.2   0.290         0.159         0.089          0.62            0.0147           0.016                    0.333 0 0
102    0.268         0.147         0.082          0.53            0.0101           0.015                    0.417 0.1 0

Peaks in that Monte Carlo, polymorph S416
spins  peak of m's variance (K)  maximum of smoothed C (K)  its height (k_B a spin)
240    36.29                     38                         1.23
960    39.12                     38                         1.55
3600   41.43                     40.8                       1.42
peak of m's variance for 8 sets of couplings drawn from the fit's errors, each cooled through half as many temperatures, 240 spins (K): 35.78, 34.52, 35.14, 32.98, 36.47, 33.02, 34.97, 33.0
their standard deviation (K): 1.36
m at the lowest temperature (2 K), from the smallest cell to the largest: 0.980, 0.981, 0.981
the largest cell's strongest wavevector at the 42 temperatures below the peak: 0.5 0 0 at 42
its highest m there: 0.981

The lowest order after its own relaxation in r²SCAN+U+D4, polymorph S416. A supercell has its own k-mesh, so this energy doesn't compare with the primitive cell's
state         atoms  volume (Å³ an atom)  space group  E (eV)         gap (eV)  moments (μB)
lowest order  80     13.874               P2           -156846.69933  1.861     Mn +4.19,-4.19 Co -2.64,+2.62,+2.64,-2.62 Cu -0.77,-0.77,+0.77,+0.77 Pt +0.02,-0.02



Our DFT code, the lowest of the runs with spin–orbit coupling, polymorph S416. Fully relativistic potentials give this energy a zero of its own.
  R²SCAN+U gives a shell that isn't half full too little orbital moment, in an f shell by several times, so its orbital and total
  moments here are unreliable
Magnetization: |M| = 0.0000 μB,  M = (+0.0000, -0.0000, -0.0000) μB
E sigma→0 (E₀):  -156759.685526 eV
--- Hubbard shell moments (per corrected site; Tr N in electrons; μ in μ_B) ---
  shell 0 (Mn): Tr N=5.1684  μ_S=(+3.3484, +3.3484, -0.0001)  μ_L=(-0.0004, -0.0001, +0.0002)  μ=(+3.3480, +3.3484, +0.0000)
  shell 1 (Co): Tr N=7.1673  μ_S=(-1.9858, -1.9857, -0.0000)  μ_L=(-0.0689, -0.0670, +0.0017)  μ=(-2.0547, -2.0527, +0.0017)
  shell 2 (Co): Tr N=7.1725  μ_S=(+1.9748, +1.9748, -0.0001)  μ_L=(+0.0653, +0.0663, -0.0023)  μ=(+2.0401, +2.0411, -0.0024)
  shell 3 (Cu): Tr N=9.1907  μ_S=(-0.5234, -0.5237, -0.0004)  μ_L=(-0.0238, -0.0511, -0.0213)  μ=(-0.5473, -0.5748, -0.0216)
  shell 4 (Cu): Tr N=9.1906  μ_S=(-0.5233, -0.5239, +0.0002)  μ_L=(-0.0261, -0.0538, +0.0225)  μ=(-0.5495, -0.5777, +0.0227)
  (the other shells' lines are left out)

Our DFT code, high-frequency dielectric tensor by linear response in HSE06, polymorph S416, and the hybrid's share of exact exchange
  2.336    0.000    0.004
  0.000    2.220   -0.000
  0.004   -0.000    2.263
3 / trace = 3 / 6.819 = 0.44
Our DFT code warned that the k-mesh looks too coarse for this response.

On the structure relaxed in r2SCAN+EpsX+D4, polymorph S416 (80 atoms, P2, 13.477 Å³ an atom). The gaps are between the points of a coarse k-mesh, and so are upper limits
method and order                E (eV)         gap (eV)  net moment (μB)  moments (μB)
r2SCAN+EpsX+D4, lowest order    -156776.32433  8.066     0.0              Mn +4.27,-4.27 Co -2.69,+2.68,+2.69,-2.68 Cu -0.88,-0.88,+0.88,+0.88 Pt +0.01,-0.01
r2SCAN+EpsX+D4, parallel spins  -156776.1833   7.945     26.0             Mn +4.28,+4.28 Co +2.69,+2.69,+2.69,+2.69 Cu +0.89,+0.89,+0.89,+0.89 Pt +0.01,+0.01
HSE06+D4, lowest order          -156595.47941  3.337     0.0              Mn +4.19,-4.19 Co -2.62,+2.61,+2.62,-2.61 Cu -0.81,-0.81,+0.81,+0.81 Pt +0.02,-0.02

The lowest order's own cell after that relaxation, and its moments over 0.3 μB, polymorph S416
a =   7.9772  -0.0005   0.0018  (Å; length 7.977)
b =  -0.0007  11.4723   0.0003  (Å; length 11.472)
c =  -0.0504   0.0003  11.7812  (Å; length 11.781)
element  fractional position   moment (μB)
Mn       0.0002 0.4813 0.4999  +4.27
Co       0.5006 0.0236 1.0000  -2.69
Co       0.0009 0.0263 0.9999  +2.68
Cu       0.0013 0.2649 0.7563  -0.88
Cu       0.9991 0.2648 0.2435  -0.88
Mn       0.0002 0.9813 0.4999  -4.27
Co       0.5006 0.5236 1.0000  +2.69
Co       0.0009 0.5263 0.9999  -2.68
Cu       0.0013 0.7649 0.7563  +0.88
Cu       0.9991 0.7648 0.2435  +0.88

Starting structure, polymorph S492, from a relaxation in r²SCAN+rVV10 that didn't meet its tolerances
atoms  volume (Å³ an atom)
40     13.485

Our DFT code, linear response in r²SCAN+U, polymorph S492, in a first state, with U in = Co 4.0 eV, Cu 4.0 eV, Mn 4.0 eV, Pt 4.0 eV, cell repeated 2×1×1
Crystal: 80 atoms, lattice volume = 1078.810 Å³
Mn (atom 32 and its equivalents): n₀ = 4.9348, χ₀ = -1.2511 eV⁻¹, χ = -0.0968 eV⁻¹, U = 9.399 eV
Co (atom 33 and its equivalents): n₀ = 7.1646, χ₀ = -0.0366 eV⁻¹, χ = -0.0319 eV⁻¹, U = 4.015 eV
Co (atom 34 and its equivalents): n₀ = 7.1733, χ₀ = -0.0390 eV⁻¹, χ = -0.0338 eV⁻¹, U = 3.946 eV
Cu (atom 35 and its equivalents): n₀ = 9.4926, χ₀ = -1.3507 eV⁻¹, χ = -0.1319 eV⁻¹, U = 7.076 eV
Cu (atom 36 and its equivalents): n₀ = 9.4300, χ₀ = -1.0329 eV⁻¹, χ = -0.1241 eV⁻¹, U = 7.325 eV
Pt (atom 39 and its equivalents): n₀ = 8.4438, χ₀ = -0.1331 eV⁻¹, χ = -0.0916 eV⁻¹, U = 3.236 eV

Our DFT code, linear response in r²SCAN+U, polymorph S492, in the lowest state of an earlier search, with U in = Co 3.98 eV, Cu 7.2 eV, Mn 9.4 eV, Pt 3.24 eV, cell repeated 2×1×1
Crystal: 80 atoms, lattice volume = 1078.810 Å³
Mn (atom 32 and its equivalents): n₀ = 5.1511, χ₀ = -0.2939 eV⁻¹, χ = -0.0525 eV⁻¹, U = 13.382 eV
Co (atom 33 and its equivalents): n₀ = 7.1670, χ₀ = -0.0355 eV⁻¹, χ = -0.0311 eV⁻¹, U = 3.684 eV
Co (atom 34 and its equivalents): n₀ = 7.1742, χ₀ = -0.0393 eV⁻¹, χ = -0.0340 eV⁻¹, U = 3.948 eV
Cu (atom 35 and its equivalents): n₀ = 9.0910, χ₀ = -0.1092 eV⁻¹, χ = -0.0655 eV⁻¹, U = 2.416 eV
Cu (atom 36 and its equivalents): n₀ = 9.1684, χ₀ = -0.7438 eV⁻¹, χ = -0.1281 eV⁻¹, U = 4.548 eV
Pt (atom 39 and its equivalents): n₀ = 8.4441, χ₀ = -0.1391 eV⁻¹, χ = -0.0900 eV⁻¹, U = 3.066 eV

Our DFT code, linear response in r²SCAN+U, polymorph S492, in the lowest state of an earlier search, with U in = Co 3.82 eV, Cu 3.48 eV, Mn 9.4 eV, Pt 3.07 eV, cell repeated 2×1×1
Crystal: 80 atoms, lattice volume = 1078.810 Å³
Mn (atom 32 and its equivalents): n₀ = 5.0318, χ₀ = -0.5594 eV⁻¹, χ = -0.0700 eV⁻¹, U = 11.843 eV
Co (atom 33 and its equivalents): n₀ = 7.1665, χ₀ = -0.0380 eV⁻¹, χ = -0.0327 eV⁻¹, U = 4.161 eV
Co (atom 34 and its equivalents): n₀ = 7.1749, χ₀ = -0.0406 eV⁻¹, χ = -0.0348 eV⁻¹, U = 4.097 eV
Cu (atom 35 and its equivalents): n₀ = 9.3272, χ₀ = -0.9329 eV⁻¹, χ = -0.1370 eV⁻¹, U = 5.450 eV
Cu (atom 36 and its equivalents): n₀ = 9.3633, χ₀ = -1.1781 eV⁻¹, χ = -0.1302 eV⁻¹, U = 6.169 eV
Pt (atom 39 and its equivalents): n₀ = 8.4162, χ₀ = -0.2391 eV⁻¹, χ = -0.1126 eV⁻¹, U = 3.903 eV

Our DFT code, linear response in r²SCAN+U, polymorph S492, in the lowest state of the search below, with U in = Co 4.13 eV, Cu 5.81 eV, Mn 11.84 eV, Pt 3.9 eV, cell repeated 2×1×1
Crystal: 80 atoms, lattice volume = 1078.810 Å³
Mn (atom 32 and its equivalents): n₀ = 5.1467, χ₀ = -0.1156 eV⁻¹, χ = -0.0382 eV⁻¹, U = 14.849 eV
Co (atom 33 and its equivalents): n₀ = 7.1653, χ₀ = -0.0351 eV⁻¹, χ = -0.0308 eV⁻¹, U = 3.757 eV
Co (atom 34 and its equivalents): n₀ = 7.1725, χ₀ = -0.0386 eV⁻¹, χ = -0.0335 eV⁻¹, U = 3.946 eV
Cu (atom 35 and its equivalents): n₀ = 9.1067, χ₀ = -0.1293 eV⁻¹, χ = -0.0705 eV⁻¹, U = 3.892 eV
Cu (atom 36 and its equivalents): n₀ = 9.1550, χ₀ = -1.0704 eV⁻¹, χ = -0.1276 eV⁻¹, U = 6.631 eV
Pt (atom 39 and its equivalents): n₀ = 8.4409, χ₀ = -0.1399 eV⁻¹, χ = -0.0880 eV⁻¹, U = 3.342 eV



Occupation-matrix control in r²SCAN+U, polymorph S492, Mn with 5 electrons: 5 of 5 starts converged (the shell has 1 high-spin filling), and the lowest 5 are listed
start                        above lowest (eV an ion)  gap (eV)  moments (μB)
↑ z2 xz yz x2-y2 xy, ↓ none  0.0000                    0.05      Mn +3.94 Co +2.64,+2.57 Cu +0.85,+0.80 Pt +0.00
↑ z2 xz yz xy, ↓ xy          1.9742                    0.67      Mn +2.38 Co +2.64,+2.58 Cu +0.86,+0.84 Pt +0.01
↑ z2 xz yz xy, ↓ xz          2.1186                    0.29      Mn +2.39 Co +2.64,+2.58 Cu +0.86,+0.84 Pt +0.01
↑ xz yz xy, ↓ xz yz          2.9275                    0.80      Mn +0.80 Co +2.64,+2.58 Cu +0.86,+0.84 Pt +0.01
↑ xz yz xy, ↓ xz xy          3.1186                    0.88      Mn +0.80 Co +2.64,+2.58 Cu +0.86,+0.85 Pt +0.01

Occupation-matrix control in r²SCAN+U, polymorph S492, Co with 7 electrons: 12 of 12 starts converged (the shell has 10 high-spin fillings), and the lowest 10 are listed. Heights are counted from the state that the search began with, which lies below them all
start                            above lowest (eV an ion)  gap (eV)  moments (μB)
↑ z2 xz yz x2-y2 xy, ↓ x2-y2 xy  0.0014                    0.05      Mn +3.93 Co +2.64,+2.58 Cu +0.85,+0.80 Pt +0.00
↑ z2 xz yz x2-y2 xy, ↓ xz xy     0.1260                    0.06      Mn +3.94 Co +2.64,+2.57 Cu +0.85,+0.81 Pt +0.01
↑ z2 xz yz x2-y2 xy, ↓ yz xy     0.1348                    0.04      Mn +3.93 Co +2.64,+2.57 Cu +0.85,+0.80 Pt +0.00
↑ z2 xz yz x2-y2 xy, ↓ xz yz     0.2465                    0.04      Mn +3.93 Co +2.64,+2.58 Cu +0.85,+0.79 Pt +0.00
↑ z2 xz yz x2-y2 xy, ↓ yz x2-y2  0.7338                    0.05      Mn +3.93 Co +2.65,+2.57 Cu +0.84,+0.80 Pt +0.00
↑ z2 xz yz x2-y2 xy, ↓ z2 yz     0.7338                    0.05      Mn +3.94 Co +2.65,+2.57 Cu +0.84,+0.80 Pt +0.00
↑ z2 xz yz x2-y2 xy, ↓ xz x2-y2  0.7512                    0.04      Mn +3.93 Co +2.64,+2.57 Cu +0.84,+0.78 Pt +0.00
↑ z2 xz yz x2-y2 xy, ↓ z2 xz     0.7512                    0.04      Mn +3.93 Co +2.64,+2.57 Cu +0.84,+0.78 Pt +0.00
↑ z2 xz yz x2-y2 xy, ↓ z2 xy     0.8557                    0.07      Mn +3.94 Co +2.65,+2.60 Cu +0.84,+0.78 Pt +0.00
↑ xz yz x2-y2 xy, ↓ xz yz xy     1.3196                    0.07      Mn +3.94 Co +0.92,+0.90 Cu +0.86,+0.82 Pt +0.00

Occupation-matrix control in r²SCAN+U, polymorph S492, Cu with 9 electrons: 5 of 5 starts converged (the shell has 5 high-spin fillings), and the lowest 5 are listed
start                                  above lowest (eV an ion)  gap (eV)  moments (μB)
↑ z2 xz yz x2-y2 xy, ↓ xz yz x2-y2 xy  0.0000                    0.05      Mn +3.93 Co +2.64,+2.57 Cu +0.85,+0.80 Pt +0.00
↑ z2 xz yz x2-y2 xy, ↓ z2 xz x2-y2 xy  0.0000                    0.05      Mn +3.93 Co +2.64,+2.57 Cu +0.85,+0.80 Pt +0.00
↑ z2 xz yz x2-y2 xy, ↓ z2 xz yz xy     0.4209                    0.01      Mn +3.92 Co +2.64,+2.57 Cu +0.86,+0.73 Pt -0.01
↑ z2 xz yz x2-y2 xy, ↓ z2 yz x2-y2 xy  0.7971                    0.00      Mn +3.88 Co +2.64,+2.57 Cu +0.91,+0.54 Pt -0.05
↑ z2 xz yz x2-y2 xy, ↓ z2 xz yz x2-y2  0.9158                    0.00      Mn +3.88 Co +2.64,+2.57 Cu +0.90,+0.52 Pt -0.06

Occupation-matrix control in r²SCAN+U, polymorph S492, Pt with 8 electrons: 12 of 12 starts converged (the shell has 10 high-spin fillings), and the lowest 10 are listed
start                               above lowest (eV an ion)  gap (eV)  moments (μB)
↑ z2 xz yz x2-y2 xy, ↓ xz yz xy     0.0000                    0.05      Mn +3.93 Co +2.64,+2.57 Cu +0.85,+0.80 Pt +0.00
↑ z2 xz yz x2-y2 xy, ↓ z2 yz xy     0.0000                    0.05      Mn +3.93 Co +2.64,+2.57 Cu +0.85,+0.80 Pt +0.00
↑ z2 xz yz xy, ↓ z2 xz yz xy        0.0001                    0.05      Mn +3.93 Co +2.64,+2.57 Cu +0.85,+0.80 Pt +0.00
↑ xz yz x2-y2 xy, ↓ xz yz x2-y2 xy  0.7085                    0.05      Mn +3.93 Co +2.64,+2.57 Cu +0.82,+0.59 Pt -0.96
↑ z2 xz yz x2-y2 xy, ↓ xz yz x2-y2  1.0299                    0.00      Mn +3.95 Co +2.64,+2.58 Cu +0.80,+0.46 Pt +0.92
↑ z2 xz yz x2-y2 xy, ↓ xz x2-y2 xy  1.0299                    0.00      Mn +3.95 Co +2.64,+2.58 Cu +0.80,+0.46 Pt +0.92
↑ z2 xz yz x2-y2 xy, ↓ z2 x2-y2 xy  1.0299                    0.00      Mn +3.95 Co +2.64,+2.58 Cu +0.80,+0.46 Pt +0.91
↑ z2 xz yz x2-y2 xy, ↓ yz x2-y2 xy  1.0300                    0.00      Mn +3.95 Co +2.64,+2.58 Cu +0.80,+0.46 Pt +0.92
↑ z2 xz yz x2-y2 xy, ↓ z2 xz x2-y2  1.7406                    0.04      Mn +3.95 Co +2.64,+2.58 Cu +0.84,+0.78 Pt +1.17
↑ z2 xz yz x2-y2 xy, ↓ z2 xz xy     1.7407                    0.04      Mn +3.95 Co +2.64,+2.58 Cu +0.84,+0.78 Pt +1.17

U-ramping in r²SCAN+U, polymorph S492
share of U  E (eV)        gap (eV)
0           -78424.01638  0.093
0.1         -78423.14136  0.092
0.2         -78422.30091  0.059
0.4         -78420.7181   0.006
0.6         -78419.27581  0.0
0.8         -78418.011    0.0
1           -78417.01726  0.049

The routes to the ground state at that U, polymorph S492. Each is named for its start, which the run is free to leave. The fillings tried have the nominal charge's count of electrons, or one within an electron of it. Where none of them beat the state that the search began with, an element's lowest filling is that state's
route                          E (eV)        gap (eV)  moments (μB)
lowest of all                  -78417.12717  0.142     Mn +3.93 Co +2.64,+2.57 Cu -0.79,+0.83 Pt +0.01
each element's lowest filling  -78417.0434   0.05      Mn +3.93 Co +2.64,+2.57 Cu +0.85,+0.80 Pt +0.00
Our code's search              -78417.12717  0.142     Mn +3.93 Co +2.64,+2.57 Cu -0.79,+0.83 Pt +0.01
U-ramping                      -78417.01726  0.049     Mn +3.93 Co +2.64,+2.58 Cu +0.85,+0.80 Pt +0.00

Unlike fillings after relaxation of the cell and atoms in r²SCAN+U+D4, polymorph S492. The spin orders are calculated on filling 3
state      atoms  volume (Å³ an atom)  space group  E (eV)        gap (eV)  moments (μB)
filling 1  40     13.909               P1           -78421.23211  2.058     Mn +4.20 Co +2.66,+2.59 Cu +0.85,+0.84 Pt +0.01
filling 2  40     13.891               P1           -78420.98795  2.067     Mn +4.21 Co +2.64,+2.57 Cu +0.85,+0.84 Pt +0.01
filling 3  40     13.909               P1           -78421.23211  2.058     Mn +4.20 Co +2.66,+2.59 Cu +0.85,+0.84 Pt +0.01

The same in HSE06+D4, polymorph S492
state      E (eV)        gap (eV)  moments (μB)
filling 3  -78297.57255  1.75      Mn +4.15 Co +2.65,+2.58 Cu +0.84,+0.83 Pt +0.01
filling 2  -78297.5623   1.774     Mn +4.15 Co +2.64,+2.57 Cu +0.84,+0.83 Pt +0.01

The primitive cell to which the supercells and wavevectors below refer, and its spins, polymorph S492
a =   5.8033   0.0165  -0.0390  (Å; length 5.803)
b =  -0.0314   8.1480  -0.0026  (Å; length 8.148)
c =  -0.7887   4.0667  11.7694  (Å; length 12.477)
element  fractional position   moment (μB)
Mn       0.5426 0.7550 0.4914  +4.21
Co       0.0038 0.8793 0.2431  +2.66
Co       0.4555 0.4960 0.0103  +2.59
Cu       0.5213 0.2515 0.4979  +0.85
Cu       0.9929 0.1257 0.7502  +0.84

Collinear spin orders in r²SCAN+U, polymorph S492: the lowest 14 of 34, each against parallel spins in its own supercell (rows of the matrix on the primitive cell)
supercell    spins       above parallel (meV a primitive cell)  gap (eV)
100/010/002  ududududud  -47.495                                2.22
100/010/001  ududu       -47.458                                2.16
101/010/002  uuddudduud  -46.394                                2.24
101/010/002  uuududddud  -46.054                                2.20
100/010/001  udddu       -46.032                                2.21
200/010/001  ududududud  -45.602                                2.24
101/010/002  uddduduuud  -45.037                                2.24
100/010/001  uuddu       -41.966                                2.21
100/010/001  uuudu       -39.523                                2.15
101/010/002  uddududddu  -35.989                                2.23
100/010/001  ududd       -32.081                                2.09
101/010/002  uuududuudu  -31.644                                2.13
100/010/001  udddd       -29.390                                2.14
101/010/002  ududdduduu  -29.288                                2.14

The order that is called the lowest from here on, polymorph S492
ududududud in 100/010/002

Heisenberg fit, E = −Σ J s·s′ over pairs of unit spins within 7.0 Å, polymorph S492: 34 orders, rms energy 30.532 meV, rms miss of an order that is left out 0.819 meV
pair   distance (Å)  pairs a cell  J (meV)  error (meV)
Co–Co  5.66–5.80     6             -0.233   0.039
Co–Cu  5.66–5.81     6             -0.184   0.036
Co–Cu  5.89–5.89     2             -0.138   0.065
Co–Cu  6.09–6.10     2             -0.004   0.067
Co–Mn  4.11–4.13     2             -1.705   0.086
Co–Mn  6.18–6.18     1             -0.018   0.126
Co–Mn  6.97–6.98     2             -0.003   0.061
Cu–Cu  3.89–3.89     1             -7.948   0.129
Cu–Cu  4.42–4.42     1             0.262    0.130
Cu–Cu  5.80–5.80     2             -0.105   0.090
Cu–Mn  4.07–4.08     2             -5.595   0.070
Cu–Mn  5.62–5.62     2             0.011    0.069
Cu–Mn  6.12–6.13     2             -0.027   0.069
Cu–Mn  6.98–6.99     2             -0.033   0.063
Mn–Mn  5.80–5.80     1             -0.024   0.178

Our DFT code, HSE06, polymorph S492, the lowest order, run in supercell 100/010/002
Crystal: 80 atoms, lattice volume = 1112.683 Å³
Magnetization: 0.0000 μB (369.0000 up, 369.0000 down)
Absolute magnetization: 25.8661 μB (∫|ρ↑−ρ↓|, with the PAW one-centre terms)
E sigma→0 (E₀):  -156587.098476 eV

Our DFT code, HSE06, polymorph S492, a rival (ududu in 100/010/001), run in supercell 100/010/002
Crystal: 80 atoms, lattice volume = 1112.683 Å³
Magnetization: 10.0000 μB (374.0000 up, 364.0000 down)
Absolute magnetization: 25.9127 μB (∫|ρ↑−ρ↓|, with the PAW one-centre terms)
E sigma→0 (E₀):  -156587.099222 eV


Classical Monte Carlo on the fitted couplings, without anisotropy, polymorph S492. The order parameter m is the root of the spins' share in their strongest wavevector, and the other columns are the largest cell's. χ is from the net moment's mean square with nothing subtracted, so in a cell with a net moment it grows with the cell
T (K)  m, 480 spins  m, 960 spins  m, 3600 spins  C (k_B a spin)  χ (μB/T a spin)  net moment / saturation  wavevector
1.59   0.759         0.825         0.730          1.10            0.176            0.008                    0 0 0.5
2      0.758         0.734         0.717          0.91            0.185            0.009                    0 0 0.5
2.6    0.718         0.722         0.692          1.08            0.303            0.013                    0 0 0.5
3.45   0.636         0.588         0.606          1.00            0.275            0.013                    0 0 0.5
4.58   0.468         0.459         0.496          1.14            0.717            0.027                    0.083 0 0.333
5.67   0.409         0.361         0.302          0.82            0.803            0.032                    0.083 0 0.333
7.52   0.345         0.331         0.245          0.95            0.658            0.033                    0 0 0.167
9.98   0.318         0.265         0.177          0.87            0.391            0.029                    0.083 0 0
12.3   0.295         0.240         0.153          0.68            0.192            0.022                    0.167 0 0.167

Peaks in that Monte Carlo, polymorph S492
spins  peak of m's variance (K)  maximum of smoothed C (K)  its height (k_B a spin)
480    4.26                      3.71                       1.19
960    4.73                      2.6                        1.14
3600   5.26                      3.71                       1.05
peak of m's variance for 8 sets of couplings drawn from the fit's errors, each cooled through half as many temperatures, 480 spins (K): 6.9, 6.55, 5.0, 5.18, 2.62, 3.63, 2.43, 2.47
their standard deviation (K): 1.82
m at the lowest temperature (1.59 K), from the smallest cell to the largest: 0.759, 0.825, 0.730
the largest cell's strongest wavevector at the 19 temperatures below the peak: 0 0 0.5 at 14; 0.083 0 0.333 at 4; 0 0 0.333 at 1
its highest m there: 0.753

The lowest order after its own relaxation in r²SCAN+U+D4, polymorph S492. A supercell has its own k-mesh, so this energy doesn't compare with the primitive cell's
state         atoms  volume (Å³ an atom)  space group  E (eV)         gap (eV)  moments (μB)
lowest order  80     13.892               P1           -156842.56174  2.222     Mn +4.20,-4.20 Co -2.65,+2.59,+2.65,-2.59 Cu -0.83,+0.84,+0.83,-0.84 Pt -0.00,+0.00



Our DFT code, the lowest of the runs with spin–orbit coupling, polymorph S492. Fully relativistic potentials give this energy a zero of its own.
  R²SCAN+U gives a shell that isn't half full too little orbital moment, in an f shell by several times, so its orbital and total
  moments here are unreliable
Magnetization: |M| = 0.0000 μB,  M = (+0.0000, +0.0000, -0.0000) μB
E sigma→0 (E₀):  -156755.522199 eV
--- Hubbard shell moments (per corrected site; Tr N in electrons; μ in μ_B) ---
  shell 0 (Mn): Tr N=5.1037  μ_S=(+0.0000, +0.0000, +4.8674)  μ_L=(-0.0000, +0.0000, +0.0001)  μ=(-0.0000, +0.0000, +4.8675)
  shell 1 (Co): Tr N=7.1643  μ_S=(+0.0000, +0.0000, -2.8140)  μ_L=(-0.0001, -0.0026, -0.0931)  μ=(-0.0001, -0.0026, -2.9072)
  shell 2 (Co): Tr N=7.1684  μ_S=(-0.0001, +0.0001, +2.8033)  μ_L=(-0.0088, -0.0005, +0.0988)  μ=(-0.0090, -0.0004, +2.9021)
  shell 3 (Cu): Tr N=9.1206  μ_S=(+0.0003, +0.0000, -0.8186)  μ_L=(+0.0186, +0.0004, -0.0798)  μ=(+0.0189, +0.0004, -0.8984)
  shell 4 (Cu): Tr N=9.1078  μ_S=(-0.0007, -0.0000, +0.8293)  μ_L=(-0.0416, -0.0007, +0.0391)  μ=(-0.0423, -0.0007, +0.8684)
  (the other shells' lines are left out)

Our DFT code, high-frequency dielectric tensor by linear response in HSE06, polymorph S492, and the hybrid's share of exact exchange
  2.254   -0.000    0.022
 -0.000    2.301    0.000
  0.022    0.000    2.281
3 / trace = 3 / 6.836 = 0.439
Our DFT code warned that the k-mesh looks too coarse for this response.


The lowest order's own cell after that relaxation, and its moments over 0.3 μB, polymorph S492
a =   5.7549   0.0171  -0.0736  (Å; length 5.755)
b =  -0.0298   8.0323  -0.0004  (Å; length 8.032)
c =  -1.6749  -0.0090  23.3488  (Å; length 23.409)
element  fractional position   moment (μB)
Mn       0.5484 0.0007 0.2443  +4.15
Co       0.0077 0.0007 0.1214  -2.69
Co       0.4539 0.5012 0.0057  +2.63
Cu       0.5281 0.5005 0.2486  -0.88
Cu       0.9867 0.5010 0.3754  +0.88
Mn       0.5484 0.5007 0.7443  -4.15
Co       0.0077 0.5007 0.6214  +2.69
Co       0.4539 0.0012 0.5057  -2.63
Cu       0.5281 0.0005 0.7486  +0.88
Cu       0.9867 0.0010 0.8753  -0.88

Starting structure, polymorph S675, as r²SCAN+rVV10 relaxed it
atoms  volume (Å³ an atom)
40     13.571

Our DFT code, linear response in r²SCAN+U, polymorph S675, in a first state, with U in = Co 4.0 eV, Cu 4.0 eV, Mn 4.0 eV, Pt 4.0 eV, cell repeated 2×1×1
Crystal: 80 atoms, lattice volume = 1085.706 Å³
Mn (atom 32 and its equivalents): n₀ = 5.1795, χ₀ = -0.0344 eV⁻¹, χ = -0.0324 eV⁻¹, U = 1.752 eV
Co (atom 33 and its equivalents): n₀ = 7.1624, χ₀ = -0.0360 eV⁻¹, χ = -0.0322 eV⁻¹, U = 3.303 eV
Co (atom 34 and its equivalents): n₀ = 7.1606, χ₀ = -0.0341 eV⁻¹, χ = -0.0308 eV⁻¹, U = 3.106 eV
Cu (atom 35 and its equivalents): n₀ = 9.1538, χ₀ = -0.0539 eV⁻¹, χ = -0.0504 eV⁻¹, U = 1.294 eV
Cu (atom 36 and its equivalents): n₀ = 9.1359, χ₀ = -0.0487 eV⁻¹, χ = -0.0463 eV⁻¹, U = 1.039 eV
Pt (atom 39 and its equivalents): n₀ = 8.4450, χ₀ = -0.1151 eV⁻¹, χ = -0.0875 eV⁻¹, U = 2.729 eV

Mean energy of the shell's filled levels (eV), polymorph S675, and the U at which r²SCAN+U meets HSE06: U in + (HSE06 − at U in) / (at U in + 1 − at U in)
element  measured from                      HSE06  at U in  at U in + 1  U (eV)
Cu       the mean of the filled F p levels  0.673  -0.502   -1.102       2.04
Mn       the mean of the filled F p levels  2.591  0.939    0.407        0.9
